# Thermal conductivity of the lattice: SrCuHg3Au2I12, polymorph S35

The nominal charges in SrCuHg3Au2I12 are Sr +2, Cu +2, Hg +2, Au +1 and I -1.

Thermal conductivity of the lattice of polymorph S35, from three-phonon and isotope scattering in the learned potential (phono3py, relaxation times, with the terms between branches)
| T (K) | Mean over directions (W/(m K)) | Share from coherence between branches |
| --- | --- | --- |
| 100 | 0.489 | 12% |
| 200 | 0.293 | 28% |
| 300 | 0.233 | 40% |
| 600 | 0.182 | 62% |
| 900 | 0.172 | 73% |

At 300 K, in W/(m K)
| Mean | Error bar | Along a | Along b | Along c | Mean with 30 nm grains |
| --- | --- | --- | --- | --- | --- |
| 0.23 | ±0.03 | 0.475 | 0.0944 | 0.123 | 0.214 |

Sources of the error bar of S35, added in quadrature
| Source | Arithmetic | Change (W/(m K)) |
| --- | --- | --- |
| Mesh, carried on to an endless one | (0.233 − 0.224)/(∛(117/54) − 1) | 0.031 |
| Range of the constants | 0.211 − 0.224 | −0.013 |

Diffusivity κ/C and effusivity √(κC) of S35, from the mean conductivity and the harmonic heat capacity
| T (K) | κ (W/(m K)) | C (MJ/(m³ K)) | Diffusivity (mm²/s) | Effusivity (W √s/(m² K)) |
| --- | --- | --- | --- | --- |
| 100 | 0.489 | 0.963 | 0.508 | 690 |
| 300 | 0.233 | 1.09 | 0.214 | 500 |
| 600 | 0.182 | 1.10 | 0.165 | 450 |

The modes of S35 at 300 K, with medians weighted by the heat carried as particles
| Median frequency (THz) | Speed (km/s) | Lifetime (ps) | Mean free path (nm) |
| --- | --- | --- | --- |
| 0.7 | 0.64 | 5.1 | 3.1 |

Anharmonicity of S35
| T (K) | Width ÷ frequency, capped at 100%, mean by heat capacity | Heat capacity in overdamped modes | Anharmonic share of the rms force |
| --- | --- | --- | --- |
| 100 | 1.9% | 0.0% | 23% |
| 300 | 5.8% | 0.0% | 39% |
| 600 | 11.7% | 0.0% | 52% |

Limits and warnings
The bar is the mean's alone, and covers the mesh and the range of the third-order constants, but those constants weren't tested against DFT for S35. It doesn't cover the harmonic supercell's size, four-phonon scattering, the shift of frequencies with temperature or defects, which may matter more.
The formula for the coherence counts beating within one layer, chain or molecular unit as flow, even where no force joins that unit to the next. So it can overstate the conductivity across weak bonds, and with it the mean, which the bar doesn't cover.
In S35 52% of the rms force at 600 K isn't harmonic, so its values at that temperature and above are rough.
For Hg in S35 51% of the rms force isn't harmonic at 300 K, so that element's motion is rough from there.
No separate long-range electric term is added to the phonons, so the splitting of longitudinal from transverse optical modes is missing at Γ and rough near it.
The values are for a perfect crystal, and assume that the phase survives at each temperature.

Wall time and hardware
The test of anharmonicity, the third-order constants and phono3py's three runs, in the learned potential, for S35 (38 atoms in the cell): 821 s on one H100 and 20 CPU cores, both shared with up to five other calculations.




Further known sources of error: the Lorentzian lines, which overstate the terms between branches.